# Optical properties: Mn2Zn3Cu2Ni2Cl18, polymorph S1409

The nominal charges in Mn2Zn3Cu2Ni2Cl18 are Mn +2, Zn +2, Cu +2, Ni +2 and Cl -1.

Optical properties of Mn2Zn3Cu2Ni2Cl18 in polymorph S1409
Structure: S1409 (P1), 54 atoms
Spins: parallel, as relaxed; U − J: Mn 1.7 eV, Ni 2.3 eV, Cu 3.3 eV, as calculated in VASP for this composition (for Mn chosen within the range tried to match half of HSE06's gap; for Ni and Cu chosen within the range tried to match HSE06's moment)
Method: independent electrons in r²SCAN+rVV10+U, shifted by 0.97 eV to HSE06's gap
Left out: excitons, local fields (not in the ±; a field response has them), transitions that need a phonon, spin–orbit coupling in the spectrum, bands over 23 eV up, transitions within an open shell
Not converged: absorption just above the edge, and so its onset and a film's efficiency
Not in the ±: the shift gives a least direct gap of 2.85 eV, above HSE06's own 2.80 at its few points (S1409 (P1))
Not converged with the k-mesh: the birefringence

VASP, diagonal of the static dielectric tensor before the shift (principal values and birefringence use the whole tensor)
     E(ev)        X           Y           Z
    0.000000    4.010116    3.783253    3.629557

VASP, HSE06's levels at the band edges (eV)
 spin component 1
 k-point     1 :       0.0000    0.0000    0.0000
  band No.  band energies     occupation
    281       1.6362      1.00000
    282       1.6926      1.00000
    283       6.9147      0.00000
    284       7.3999      0.00000
 spin component 2
 k-point     4 :       0.5000    0.5000    0.0000
  band No.  band energies     occupation
    249       0.8934      1.00000
    250       0.9263      1.00000
    251       3.8420      0.00000
    252       3.9863      0.00000

Direct transitions in r²SCAN+rVV10+U, with oscillator strengths f along x, y, z
lowest: 1.873 eV at Γ in spin 2, (Cl p 55% and Cu d 41%) → (Cu d 79% and Cl p 19%), f = 0.0000, 0.0000, 0.0000
no single one among the 20 lowest at each point (from at most the 11 highest filled bands to at most the 7 lowest empty ones) has f ≥ 0.05

First and highest prominent peaks of the mean ε₂ below 13 eV
3.98 eV: 0.57, Cl p → Cu d 51% and Ni d → Cu d 20%
10.18 eV: 5.26, Cl p → Cl p 11% and Cl p → Zn p 9%
12.52 eV: 5.01, Cl p → Cl p 17% and Cl p → Zn p 12%

Gap within each spin, in r²SCAN+U and in HSE06, both at 500 eV on a 2×2×1 mesh plus the band edges' points, with no rVV10 (eV)
spin 1: 4.33, 5.22
spin 2: 1.82, 2.75

Colour of daylight after 10 µm (CIELAB)
after the shift: L* 100, a* -2, b* 4
with no shift: L* 39, a* 73, b* 67

Values (± is the change between k-meshes, and at least the last digit; the spectrum's two meshes share their count along a₃)
Gap in r²SCAN+rVV10+U (eV): 1.18
Gap in HSE06 (eV): 2.15 ± 0.01
Least direct gap after the shift (eV): 2.85 ± 0.01
Mean electronic permittivity after the shift: 3.52 ± 0.17
Most that the missing bands could add to it, by the sum rule: 0.57
Mean permittivity with no shift: 3.81
Mean index at 589 nm: 1.918 ± 0.046
Birefringence at 589 nm without local fields: 0.101 ± 0.047
Abbe number: 26 ± 1
Energy at which absorption first reaches 1 per µm (eV): 3.34 ± 0.01
Absorption 0.5 eV above the least direct gap (1/µm): 1.0 ± 0.1
Ideal solar efficiency of a 500 nm film (%): 1.8 ± 0.1
Solar limit of a perfect absorber with the same gap (%): 19.6 ± 0.2

Wall time and hardware
r²SCAN+rVV10+U, self-consistent (for the spectrum), in VASP at 600 eV, 54 atoms of S1409 (P1), 8 k-points, 345 bands: 1444 s on 60 CPU cores (AMD EPYC)
r²SCAN+rVV10+U, dielectric function at the held density (for the spectrum), in VASP at 600 eV, 54 atoms of S1409 (P1), 1 k-point, 600 bands: 142 s on 60 CPU cores (AMD EPYC)
r²SCAN+rVV10+U, dielectric function at the held density (for the spectrum), in VASP at 600 eV, 54 atoms of S1409 (P1), 4 k-points, 600 bands: 578 s on 60 CPU cores (AMD EPYC)
r²SCAN+rVV10+U, dipoles at single k-points at the held density (for the spectrum), in VASP at 600 eV, 54 atoms of S1409 (P1), 2 k-points, 360 bands: 484 s on 60 CPU cores (AMD EPYC)
r²SCAN+U, self-consistent (for HSE06's gap), in VASP at 500 eV, 54 atoms of S1409 (P1), 4 k-points, 332 bands: 890 s on 16 CPU cores (AMD EPYC)
r²SCAN+U, continued with the band edges' points (for HSE06's gap), in VASP at 500 eV, 54 atoms of S1409 (P1), 5 k-points, 332 bands: 452 s on 16 CPU cores (AMD EPYC)
HSE06, self-consistent from converged r²SCAN+U orbitals (for HSE06's gap), in VASP at 500 eV, 54 atoms of S1409 (P1), 5 k-points, 304 bands: 4907 s on 16 CPU cores (AMD EPYC)
r²SCAN+U, self-consistent (for the error bar of HSE06's gap), in VASP at 500 eV, 54 atoms of S1409 (P1), 1 k-point, 332 bands: 487 s on 16 CPU cores (AMD EPYC)
r²SCAN+U, continued with the band edges' points (for the error bar of HSE06's gap), in VASP at 500 eV, 54 atoms of S1409 (P1), 2 k-points, 332 bands: 581 s on 16 CPU cores (AMD EPYC)
HSE06, self-consistent from converged r²SCAN+U orbitals (for the error bar of HSE06's gap), in VASP at 500 eV, 54 atoms of S1409 (P1), 2 k-points, 296 bands: 1538 s on 16 CPU cores (AMD EPYC)

Further known sources of error: the limited number of empty bands.
